# A search for the first reaction for F3-1: YbVPSe2NO13

Its self-consistent runs, the preliminary ones and those for corrections included. Energies and band edges depend on the cutoff and k-points, and different programs and functionals share no zero
| Program | Functional | Cutoff (eV) | Cell | Å³/atom | k-points | Energy (eV) | Pressure (GPa) | Largest force (eV/Å) |
| --- | --- | --- | --- | --- | --- | --- | --- | --- |
| VASP | r2scan+rvv10 (spin) | 500 | Se8O16 | 15.414 | 7 | −223.52324 |  | 0.1769 |
| VASP | r2scan+rvv10 | 600 | Se8O16 | 14.462 | 5 | −223.63395 | 0.028 | 0.0123 |
| VASP | r2scan+rvv10 | 600 | Se8O16 | 14.462 | 12 | −223.63981 | 0.015 | 0.0177 |
| VASP | r2scan+rvv10 (spin) | 500 | V4N12O40 | 12.907 | 5 | −446.52549 |  | 1.1079 |
| VASP | r2scan+rvv10 | 600 | V4N12O40 | 12.231 | 4 | −447.01261 | −0.074 | 0.0337 |
| VASP | r2scan+rvv10 | 600 | V4N12O40 | 12.231 | 15 | −447.01324 | −0.182 | 0.0351 |
| VASP | r2scan+rvv10 (spin) | 500 | Yb2P2O8 | 11.433 | 9 | −170.47755 |  | 0.0409 |
| VASP | r2scan+rvv10 (spin) | 600 | Yb2P2O8 | 11.539 | 13 | −170.53058 | −0.226 | 0.0017 |
| VASP | r2scan+rvv10 | 500 | Yb2P2O8 | 11.539 | 18 | −169.64162 |  | 0.0895 |
| VASP | r2scan+rvv10 (spin) | 500 | Yb2P2O8 | 11.539 | 18 | −170.47937 |  | 0.0200 |
| VASP | r2scan+rvv10 (spin) | 500 | Yb2P2O8 | 11.539 | 18 | −170.44489 |  | 0.0644 |
| VASP | r2scan+rvv10 (spin) | 500 | Yb4P4O16 | 11.539 | 23 | −341.92219 |  | 0.1744 |
| VASP | r2scan+rvv10 (spin) | 500 | Yb2P2O8 | 11.539 | 22 | −170.45830 |  | 0.0554 |
| VASP | r2scan+rvv10 (spin) | 500 | Yb4P4O16 | 11.539 | 18 | −341.31898 |  | 0.2197 |
| VASP | r2scan+rvv10 (spin) | 500 | Yb2P2O8 | 11.539 | 17 | −170.45921 |  | 0.0581 |
| VASP | r2scan+rvv10 (spin) | 500 | Yb4P4O16 | 11.539 | 23 | −341.33328 |  | 0.2199 |
| VASP | r2scan+rvv10 (spin) | 500 | Yb2P2O8 | 11.537 | 18 | −170.88971 |  | 0.8649 |
| VASP | r2scan+rvv10 (spin) | 500 | Yb2P2O8 | 11.539 | 13 | −170.47955 |  | 0.0193 |
| VASP | r2scan+rvv10 (spin) | 500 | Yb2P2O8 | 11.537 | 18 | −170.61667 |  | 0.1319 |
| VASP | r2scan+rvv10 (spin) | 500 | Yb2P2O8 | 11.537 | 18 | −170.62223 |  | 1.0166 |
| VASP | r2scan+rvv10 (spin) | 500 | Yb2P2O8 | 11.537 | 18 | −170.96062 |  | 0.1716 |
| VASP | r2scan+rvv10 (spin) | 600 | Yb2P2O8 | 11.454 | 11 | −170.73038 | 0.022 | 0.0114 |
| VASP | r2scan+rvv10 (spin) | 600 | Yb2P2O8 | 11.454 | 30 | −170.73061 | 0.032 | 0.0116 |
| VASP | r2scan+rvv10 (spin) | 500 | Yb2P2O8 | 11.454 | 18 | −170.92429 |  | 0.4986 |
| VASP | r2scan+rvv10 (spin) | 500 | Yb2P2O8 | 11.454 | 18 | −170.67886 |  | 0.0282 |
| VASP | r2scan+rvv10 (spin) | 500 | Yb4P4O16 | 11.454 | 12 | −341.35345 |  | 0.0280 |
| VASP | r2scan+rvv10 (spin) | 500 | Yb2P2O8 | 11.454 | 17 | −170.68094 |  | 0.0262 |
| VASP | r2scan+rvv10 (spin) | 500 | Yb4P4O16 | 11.454 | 14 | −341.91514 |  | 0.2074 |
| VASP | r2scan+rvv10 (spin) | 600 | Yb4P4O16 | 11.451 | 8 | −342.03064 | 0.131 | 0.0205 |
| VASP | r2scan+rvv10 (spin) | 500 | V8Se8O36 | 13.667 | 5 | −536.33829 |  | 0.9988 |
| VASP | r2scan+rvv10 | 600 | V8Se8O36 | 12.947 | 4 | −536.77499 | 0.012 | 0.0048 |
| VASP | r2scan+rvv10 | 600 | V8Se8O36 | 12.947 | 14 | −536.77583 | 0.014 | 0.0055 |
| VASP | r2scan+rvv10 | 600 | O1H2 | 650.000 | 1 | −15.06425 | −0.002 | 0.0013 |
| VASP | r2scan+rvv10 | 600 | O1H2 | 650.000 | 1 | −15.06427 | −0.002 | 0.0012 |
| VASP | r2scan+rvv10 (spin) | 500 | H24O12 | 7.553 | 6 | −189.25167 |  | 0.1471 |
| VASP | r2scan+rvv10 | 600 | H24O12 | 7.623 | 6 | −189.36404 | 0.038 | 0.0118 |
| VASP | r2scan+rvv10 | 600 | H24O12 | 7.623 | 16 | −189.36405 | −0.232 | 0.0119 |
| VASP | r2scan+rvv10 (spin) | 500 | H24O12 | 7.799 | 6 | −189.14530 |  | 0.1302 |
| VASP | r2scan+rvv10 | 600 | H24O12 | 7.701 | 6 | −189.29031 | 0.011 | 0.0062 |
| VASP | r2scan+rvv10 | 600 | H24O12 | 7.701 | 18 | −189.29003 | −0.193 | 0.0065 |
| VASP | r2scan+rvv10 (spin) | 500 | H8O4 | 6.227 | 12 | −63.04217 |  | 0.1829 |
| VASP | r2scan+rvv10 | 600 | H8O4 | 6.065 | 12 | −63.09342 | 0.128 | 0.0228 |
| VASP | r2scan+rvv10 | 600 | H8O4 | 6.065 | 40 | −63.09315 | −0.150 | 0.0230 |
| VASP | r2scan+rvv10 (spin) | 500 | H12N4O16 | 9.776 | 8 | −192.44286 |  | 0.2572 |
| VASP | r2scan+rvv10 | 600 | H12N4O16 | 8.630 | 6 | −192.78765 | 0.089 | 0.0204 |
| VASP | r2scan+rvv10 | 600 | H12N4O16 | 8.630 | 20 | −192.78906 | −0.088 | 0.0209 |
| VASP | r2scan+rvv10 (spin) | 500 | H8N8O24 | 12.476 | 8 | −256.80675 |  | 0.2641 |
| VASP | r2scan+rvv10 | 600 | H8N8O24 | 10.095 | 5 | −257.59932 | −0.019 | 0.0057 |
| VASP | r2scan+rvv10 | 600 | H8N8O24 | 10.116 | 6 | −257.59876 | −0.027 | 0.0075 |
| VASP | r2scan+rvv10 | 600 | H8N8O24 | 10.116 | 20 | −257.59876 | −0.242 | 0.0081 |
| VASP | r2scan+rvv10 (spin) | 500 | H12N4O16 | 9.464 | 10 | −192.55408 |  | 0.1969 |
| VASP | r2scan+rvv10 | 600 | H12N4O16 | 8.632 | 6 | −192.78785 | −0.025 | 0.0199 |
| VASP | r2scan+rvv10 | 600 | H12N4O16 | 8.654 | 8 | −192.78937 | −0.006 | 0.0030 |
| VASP | r2scan+rvv10 | 600 | H12N4O16 | 8.654 | 20 | −192.78939 | −0.240 | 0.0027 |
| VASP | r2scan+rvv10 (spin) | 500 | V8Se12O44 | 13.861 | 4 | −648.14476 |  | 1.1812 |
| VASP | r2scan+rvv10 | 600 | V8Se12O44 | 13.383 | 3 | −648.58981 | 0.015 | 0.0076 |
| VASP | r2scan+rvv10 | 600 | V8Se12O44 | 13.383 | 10 | −648.59367 | −0.032 | 0.0050 |
